# A search for the whole electrode reaction for S107: NaFeCuO2

Its self-consistent runs, the preliminary ones and those for corrections included. Energies and band edges depend on the program, functional, cutoff and k-points
| Program | Functional | Cutoff (eV) | Cell | Å³/atom | k-points | Energy (eV) | Pressure (GPa) | Largest force (eV/Å) |
| --- | --- | --- | --- | --- | --- | --- | --- | --- |
| VASP | r2scan+rvv10 (spin) | 500 | Na1Fe1O2 | 10.486 | 16 | −37.17784 |  | 0.0190 |
| VASP | r2scan+rvv10 (spin) | 600 | Na1Fe1O2 | 10.424 | 16 | −37.24034 | −0.011 | 0.0022 |
| VASP | r2scan+rvv10 (spin) | 600 | Na1Fe1O2 | 10.424 | 60 | −37.24184 | −0.015 | 0.0040 |
| VASP | r2scan+rvv10 | 500 | Na1Fe1O2 | 10.424 | 35 | −35.63046 |  | 1.7943 |
| VASP | r2scan+rvv10 (spin) | 500 | Na1Fe1O2 | 10.424 | 35 | −37.17967 |  | 0.0260 |
| VASP | r2scan+rvv10 (spin) | 500 | Na2Fe2O4 | 10.424 | 46 | −74.36905 |  | 0.2150 |
| VASP | r2scan+rvv10 (spin) | 500 | Na2Fe2O4 | 10.424 | 20 | −74.36386 |  | 0.0315 |
| VASP | r2scan+rvv10 (spin) | 500 | Na2Fe2O4 | 10.424 | 42 | −74.37001 |  | 0.2142 |
| VASP | r2scan+rvv10 (spin) | 500 | Na4Fe4O8 | 10.424 | 21 | −148.73579 |  | 0.2162 |
| VASP | r2scan+rvv10 (spin) | 600 | Na2Fe2O4 | 10.385 | 13 | −74.50937 | −0.012 | 0.0064 |
| VASP | r2scan+rvv10 | 600 | Na1Fe1O2 | 9.261 | 16 | −36.16783 | −0.026 | 0.0027 |
| VASP | r2scan+rvv10 | 600 | Na1Fe1O2 | 9.269 | 35 | −36.17671 | −0.113 | 0.0229 |
| VASP | r2scan+rvv10 (spin) | 500 | Cu7Li1 | 11.500 | 26 | −77.95691 |  | 0.1118 |
| VASP | r2scan+rvv10 | 600 | Cu7Li1 | 11.353 | 50 | −77.89188 | 0.126 | 0.0096 |
| VASP | r2scan+rvv10 (spin) | 500 | Cu7Li1 | 11.353 | 146 | −77.91965 |  | 0.0197 |
| VASP | r2scan+rvv10 | 500 | Cu7Li1 | 11.353 | 146 | −77.91965 |  | 0.0212 |
| VASP | r2scan+rvv10 | 600 | Cu7Li1 | 11.353 | 272 | −77.86854 | −0.117 | 0.0182 |
| VASP | r2scan+rvv10 (spin) | 500 | Li2O1 | 7.961 | 16 | −19.90133 |  | 0.0000 |
| VASP | r2scan+rvv10 | 600 | Li2O1 | 7.968 | 10 | −19.90801 | 0.002 | 0.0000 |
| VASP | r2scan+rvv10 | 600 | Li2O1 | 7.968 | 35 | −19.90823 | 0.003 | 0.0000 |
| VASP | r2scan+rvv10 (spin) | 500 | Cu1 | 11.454 | 20 | −10.59247 |  | 0.0000 |
| VASP | r2scan+rvv10 | 600 | Cu1 | 11.268 | 72 | −10.54406 | −0.087 | 0.0000 |
| VASP | r2scan+rvv10 (spin) | 500 | Cu1 | 11.268 | 120 | −10.55269 |  | 0.0000 |
| VASP | r2scan+rvv10 | 500 | Cu1 | 11.268 | 120 | −10.55269 |  | 0.0000 |
| VASP | r2scan+rvv10 | 600 | Cu1 | 11.268 | 286 | −10.54506 | 0.047 | 0.0000 |
| VASP | r2scan+rvv10 (spin) | 500 | Fe1 | 11.713 | 29 | −15.17447 |  | 0.0000 |
| VASP | r2scan+rvv10 (spin) | 600 | Fe1 | 11.672 | 72 | −15.23763 | 0.053 | 0.0000 |
| VASP | r2scan+rvv10 | 500 | Fe1 | 11.672 | 120 | −13.95783 |  | 0.0000 |
| VASP | r2scan+rvv10 (spin) | 500 | Fe1 | 11.672 | 120 | −15.17976 |  | 0.0000 |
| VASP | r2scan+rvv10 (spin) | 500 | Fe2 | 11.672 | 85 | −28.87365 |  | 0.0000 |
| VASP | r2scan+rvv10 (spin) | 500 | Fe1 | 11.672 | 145 | −15.17790 |  | 0.0000 |
| VASP | r2scan+rvv10 (spin) | 500 | Fe2 | 11.672 | 333 | −29.64446 |  | 0.0000 |
| VASP | r2scan+rvv10 (spin) | 500 | Fe4 | 11.672 | 45 | −59.38089 |  | 0.0000 |
| VASP | r2scan+rvv10 (spin) | 500 | Fe4 | 11.672 | 115 | −59.67452 |  | 0.4786 |
| VASP | r2scan+rvv10 (spin) | 500 | Fe4 | 11.672 | 187 | −60.10320 |  | 0.4591 |
| VASP | r2scan+rvv10 (spin) | 600 | Fe1 | 11.672 | 286 | −15.24284 | −1.454 | 0.0000 |
| VASP | r2scan+rvv10 (spin) | 500 | Na4 | 37.219 | 10 | −13.22443 |  | 0.0000 |
| VASP | r2scan+rvv10 | 600 | Na4 | 37.002 | 14 | −13.13524 | −0.003 | 0.0000 |
| VASP | r2scan+rvv10 | 600 | Na4 | 37.002 | 72 | −13.11468 | 0.024 | 0.0000 |
